# Thermal expansion and heat capacity: Ca2Sn5I2O6, polymorph S3

The nominal charges in Ca2Sn5I2O6 are Ca +2, Sn +2, I -1 and O -2.

The phonons here are calculated in the learned interatomic potential that was used for the structure search.

## Polymorph S3

The structure (P-1, 30 atoms) was taken from DFT and relaxed again in the learned potential, since phonons need a structure at rest in the forces that are used. Its volume went from 23.631 to 23.489 Å³ per atom, a change of −0.6%, and the furthest that an atom moved within the cell was 0.087 Å. The conventional cell is then a = 8.316, b = 8.916 and c = 10.222 Å, with α = 69.7°, β = 83.4° and γ = 84.4°.

The force constants come from moving each of the 30 atoms of the primitive cell by ±0.02 Å along three axes, in a supercell of 1830 atoms whose shortest repeat is 36.4 Å. On a mesh of 8×8×8 wave vectors, which avoids Γ, the frequencies reach 21.70 THz and average 7.11 THz. As interpolated, the lowest is imaginary, at 0.34i THz, and the 0.03% of the modes that are imaginary or under 0.1 THz are left out of every sum.

The softest interpolated modes were calculated again in supercells that hold their wave vectors, which are given in the conventional cell's reciprocal axes.

| q | Atoms in the supercell | Lowest mode as interpolated (THz) | Calculated directly (THz) |
| --- | --- | --- | --- |
| (−1/22, −2/11, −2/11) | 660 | 0.36i | 0.23 |
| (1/8, 1/8, 1/4) | 240 | 0.34i | 0.24 |

The harmonic modes give the following.

| T (K) | Heat capacity at a fixed cell (J/(K mol of atoms)) | Vibrational entropy (J/(K mol of atoms)) |
| --- | --- | --- |
| 50 | 7.70 | 5.63 |
| 100 | 13.08 | 12.78 |
| 150 | 16.58 | 18.79 |
| 200 | 18.95 | 23.91 |
| 250 | 20.53 | 28.32 |
| 300 | 21.60 | 32.16 |
| 350 | 22.35 | 35.55 |
| 400 | 22.88 | 38.57 |
| 450 | 23.26 | 41.29 |
| 500 | 23.55 | 43.76 |
| 600 | 23.95 | 48.09 |
| 700 | 24.20 | 51.80 |
| 800 | 24.37 | 55.05 |
| 900 | 24.48 | 57.92 |
| 1000 | 24.57 | 60.51 |

As a test, six supercells were drawn from the harmonic phonons' own distribution of displacements, with zero-point motion. This is the rms force that the harmonic constants miss in them, as a share of the whole, at the first of 100, 300 and 600 K where it passes 40%. The test's supercell is smaller than the phonons', and has harmonic constants of its own. A large share need not shift an element's mean frequency much.

| T (K) | All atoms of S3 | O | Ca | Sn | I |
| --- | --- | --- | --- | --- | --- |
| 600 | 37% | 36% | 41% | 36% | 49% |

Polymorph S3's thermal expansion couldn't be calculated. To first order, warming to 300 K would strain it by −0.4% in the mean and 4.4% along one direction, and that theory is used only up to 1.7% and 3%. On the 8×8×8 mesh that gives the expansion, which can miss softer modes between its points, its lowest interpolated branch reaches 0.34i THz, and so soft a branch can make the strains from warming far too large. With the force constants interpolated between the supercell's own wave vectors, S3 has imaginary modes down to 0.36i THz, which are left out of any sum that meets them. At q = (−1/22, −2/11, −2/11) in the conventional cell's reciprocal axes, interpolation gives 0.36i THz, and a supercell that holds that wave vector gives 0.23 THz. So that mode is an artefact of the interpolation. False softness tends to overstate the atoms' thermal motion, and makes other values that hang on the lowest modes less sure. For I in S3 49% of the rms force isn't harmonic at 600 K, so that element's motion is rough from there. No separate long-range electric term is added to the phonons, so the splitting of longitudinal from transverse optical modes is missing at Γ and rough near it. Values above room temperature assume that the phase survives.
